# Searches of neighbouring compositions: BaSrHgPbO4

DFT here is VASP in r²SCAN+rVV10. “The potential” is a learned interatomic potential.

BaPbO2, as DFT relaxed it:
Pbca; a 6.103, b 14.987, c 7.490, α 90.0, β 90.0, γ 90.0
Ba 8c 0.250 0.441 0.923
Pb 8c 0.271 0.683 0.881
O 8c 0.499 0.402 0.280
O 8c 0.319 0.591 0.095
Ba has 5 O at 2.54–3.00 Å; Pb has 3 O at 2.13–2.24 Å.

The relaxation of BaPbO2 on the coarser k-mesh, printed by the script:
step   energy/eV  volume/Å³  force/(eV/Å)  pressure/GPa  cycles
   1  -823.73989     674.81        0.3577         1.257       8
   2  -823.75682    688.382        0.3574         0.634      13
   3  -823.79686     685.09        0.0151         0.043      12

VASP's OSZICAR for BaPbO2, on the final 4×3×2 k-mesh:
       N       E                     dE             d eps       ncg     rms          rms(c)
DAV:   1    -0.823853374068E+03   -0.82385E+03   -0.75565E+00  6504   0.173E+01    0.253E+00
DAV:   2    -0.823861787168E+03   -0.84131E-02   -0.71342E-01  7928   0.418E+00    0.146E+00
DAV:   3    -0.823855114511E+03    0.66727E-02   -0.14096E-01  7928   0.167E+00    0.700E-01
DAV:   4    -0.823852656190E+03    0.24583E-02   -0.21664E-02  8064   0.109E+00    0.309E-01
DAV:   5    -0.823853041462E+03   -0.38527E-03   -0.42776E-03  7824   0.318E-01    0.976E-02
DAV:   6    -0.823853139727E+03   -0.98265E-04   -0.59173E-04  7720   0.183E-01    0.403E-02
DAV:   7    -0.823853190247E+03   -0.50520E-04   -0.96032E-05  5728   0.482E-02    0.888E-03
DAV:   8    -0.823853189143E+03    0.11043E-05   -0.72723E-06  3624   0.329E-02
   1 F= -.82385319E+03 E0= -.82385319E+03  d E =-.196397-101

BaSrHg2O4, as DFT relaxed it:
P2/c; a 6.789, b 7.916, c 6.806, α 90.0, β 109.4, γ 90.0
Ba 2f 0.500 0.630 0.250
Sr 2f 0.500 0.880 0.750
Hg 2e 0.000 0.360 0.250
Hg 2e 0.000 0.889 0.250
O 4g 0.306 0.362 0.339
O 4g 0.306 0.888 0.363
Ba has 6 O at 2.67–2.68 Å; Sr has 6 O at 2.51–2.52 Å; Hg has 2 O at 1.96 Å.

The relaxation of BaSrHg2O4 on the coarser k-mesh, printed by the script:
step   energy/eV  volume/Å³  force/(eV/Å)  pressure/GPa  cycles
   1  -364.02344    345.237        0.1545         0.389      10
   2  -364.00058    338.368          0.15         1.522      13
   3  -364.03129    345.075        0.0119         0.048      12
   4  -364.03143    344.966        0.0041         0.048      15

VASP's OSZICAR for BaSrHg2O4, on the final 4×4×3 k-mesh:
       N       E                     dE             d eps       ncg     rms          rms(c)
DAV:   1    -0.364050289073E+03   -0.36405E+03   -0.40333E+00  5744   0.159E+01    0.145E+01
DAV:   2    -0.364038416079E+03    0.11873E-01   -0.27870E-01  6888   0.418E+00    0.829E+00
DAV:   3    -0.364035580719E+03    0.28354E-02   -0.82454E-02  6992   0.158E+00    0.106E+00
DAV:   4    -0.364032230673E+03    0.33500E-02   -0.16638E-02  6856   0.890E-01    0.491E-01
DAV:   5    -0.364032346392E+03   -0.11572E-03   -0.25145E-03  6904   0.305E-01    0.194E-01
DAV:   6    -0.364032361210E+03   -0.14818E-04   -0.19037E-04  7064   0.974E-02    0.201E-01
DAV:   7    -0.364032370332E+03   -0.91215E-05   -0.39101E-05  5400   0.401E-02    0.240E-02
DAV:   8    -0.364032374350E+03   -0.40183E-05   -0.35552E-06  3168   0.222E-02
   1 F= -.36403237E+03 E0= -.36403237E+03  d E =-.415943E-66

BaSrPb2O4, as DFT relaxed it:
P-1; a 9.451, b 9.502, c 9.513, α 100.7, β 113.7, γ 113.2
Ba 2i 0.887 0.284 0.364
Ba 2i 0.108 0.146 0.729
Sr 2i 0.120 0.631 0.207
Sr 2i 0.105 0.220 0.134
Pb 2i 0.636 0.999 0.871
Pb 2i 0.371 0.506 0.612
Pb 2i 0.361 0.618 0.995
Pb 2i 0.372 0.126 0.513
O 2i 0.792 0.069 0.746
O 2i 0.200 0.239 0.430
O 2i 0.813 0.269 0.047
O 2i 0.830 0.950 0.030
O 2i 0.829 0.559 0.966
O 2i 0.188 0.556 0.440
O 2i 0.806 0.545 0.277
O 2i 0.815 0.031 0.434
Ba has 5 or 6 O at 2.52–2.99 Å; Sr has 4 or 5 O at 2.38–2.79 Å; Pb has 3 O at 2.13–2.27 Å.

The relaxation of BaSrPb2O4 on the coarser k-mesh, printed by the script:
step   energy/eV  volume/Å³  force/(eV/Å)  pressure/GPa  cycles
   1  -792.89578    647.631        0.3652         1.174      10
   2   -792.9016    660.656        0.3653         0.504      11
   3  -792.93997    655.686        0.0281        -0.018      19

VASP's OSZICAR for BaSrPb2O4, on the final 3×3×3 k-mesh:
       N       E                     dE             d eps       ncg     rms          rms(c)
DAV:   1    -0.795465867925E+03   -0.79547E+03   -0.23468E+01  9296   0.463E+01    0.268E+01
DAV:   2    -0.793008415736E+03    0.24575E+01   -0.98373E+00  9528   0.285E+01    0.159E+01
DAV:   3    -0.792953746378E+03    0.54669E-01   -0.12595E+00  8712   0.572E+00    0.649E+00
DAV:   4    -0.792945239018E+03    0.85074E-02   -0.31853E-01  9408   0.335E+00    0.135E+00
DAV:   5    -0.792939603820E+03    0.56352E-02   -0.77772E-02  9296   0.141E+00    0.908E-01
DAV:   6    -0.792939852337E+03   -0.24852E-03   -0.92375E-03  8888   0.498E-01    0.148E-01
DAV:   7    -0.792939962851E+03   -0.11051E-03   -0.13684E-03  9360   0.231E-01    0.228E-01
DAV:   8    -0.792939988526E+03   -0.25675E-04   -0.36586E-04  9296   0.988E-02    0.508E-02
DAV:   9    -0.792939988046E+03    0.47953E-06   -0.39387E-05  5816   0.578E-02
   1 F= -.79293999E+03 E0= -.79293999E+03  d E =-.179180E-35

BaSrPbO4, as DFT relaxed it:
P-421m; a 6.099, b 6.099, c 12.689, α 90.0, β 90.0, γ 90.0
Ba 4e 0.744 0.756 0.608
Sr 4e 0.725 0.225 0.102
Pb 4e 0.753 0.747 0.239
O 4e 0.692 0.808 0.077
O 4e 0.710 0.210 0.592
O 2c 0.500 0.000 0.271
O 4d 0.500 0.500 0.762
O 2c 0.500 0.000 0.798
Ba has 6 O at 2.57–2.91 Å; Sr has 6 O at 2.38–2.77 Å; Pb has 6 O at 2.13–2.22 Å.

The relaxation of BaSrPbO4 on the coarser k-mesh, printed by the script:
step   energy/eV  volume/Å³  force/(eV/Å)  pressure/GPa  cycles
   1  -565.72795    463.276        0.3396         2.354      11
   2  -565.82251    471.951        0.0284         0.102      12

VASP's OSZICAR for BaSrPbO4, on the final 4×4×2 k-mesh:
       N       E                     dE             d eps       ncg     rms          rms(c)
DAV:   1    -0.566497114563E+03   -0.56650E+03   -0.10501E+01  6272   0.255E+01    0.243E+01
DAV:   2    -0.566023208607E+03    0.47391E+00   -0.15486E+00  6656   0.135E+01    0.163E+01
DAV:   3    -0.566009561860E+03    0.13647E-01   -0.77917E-01  6600   0.522E+00    0.361E+00
DAV:   4    -0.565984305023E+03    0.25257E-01   -0.20164E-01  6464   0.345E+00    0.177E+00
DAV:   5    -0.565986958026E+03   -0.26530E-02   -0.69440E-02  6856   0.119E+00    0.637E-01
DAV:   6    -0.565984520345E+03    0.24377E-02   -0.11413E-02  6904   0.895E-01    0.319E-01
DAV:   7    -0.565984791582E+03   -0.27124E-03   -0.34600E-03  6504   0.285E-01    0.163E-01
DAV:   8    -0.565984772955E+03    0.18627E-04   -0.33267E-04  6608   0.167E-01    0.105E-01
DAV:   9    -0.565984742347E+03    0.30608E-04   -0.17993E-04  5440   0.834E-02    0.365E-02
DAV:  10    -0.565984741374E+03    0.97351E-06   -0.32112E-05  4192   0.453E-02
   1 F= -.56598474E+03 E0= -.56598474E+03  d E =-.255434E-16

Ba3PbO4, as DFT relaxed it:
C2/m; a 7.680, b 7.833, c 10.876, α 90.0, β 90.2, γ 90.0
Ba 4i 0.251 0.000 0.247
Ba 4g 0.500 0.751 0.000
Ba 4h 0.500 0.249 0.500
Pb 4i 0.745 0.000 0.240
O 4i 0.746 0.000 0.524
O 4i 0.749 0.000 0.014
O 8j 0.547 0.205 0.244
Ba has 6 O at 2.49–2.83 Å; Pb has 3 O at 2.21–2.46 Å.

The relaxation of Ba3PbO4 on the coarser k-mesh, printed by the script:
step   energy/eV  volume/Å³  force/(eV/Å)  pressure/GPa  cycles
   1  -360.92424    332.601        0.1231        -0.837       9
   2  -360.93985     325.99        0.1269         0.401      11
   3  -360.95098    327.143        0.0266         0.032      12
   4  -360.95147    327.125         0.008         0.012      12

VASP's OSZICAR for Ba3PbO4, on the final 4×4×2 k-mesh:
       N       E                     dE             d eps       ncg     rms          rms(c)
DAV:   1    -0.360934644580E+03   -0.36093E+03   -0.50829E+00  3768   0.179E+01    0.228E+00
DAV:   2    -0.360916643742E+03    0.18001E-01   -0.41327E-01  4520   0.566E+00    0.107E+00
DAV:   3    -0.360911724161E+03    0.49196E-02   -0.44466E-02  4200   0.159E+00    0.558E-01
DAV:   4    -0.360911226986E+03    0.49717E-03   -0.16730E-02  4424   0.671E-01    0.153E-01
DAV:   5    -0.360911231161E+03   -0.41752E-05   -0.27002E-03  4496   0.412E-01    0.669E-02
DAV:   6    -0.360911274844E+03   -0.43682E-04   -0.36058E-04  4384   0.169E-01    0.286E-02
DAV:   7    -0.360911294681E+03   -0.19837E-04   -0.30894E-05  3128   0.552E-02    0.117E-02
DAV:   8    -0.360911291011E+03    0.36697E-05   -0.13975E-05  2728   0.282E-02
   1 F= -.36091129E+03 E0= -.36091129E+03  d E =-.177674E-86

SrHgO2, as DFT relaxed it:
R-3m; a 3.803, b 3.803, c 19.045, α 90.0, β 90.0, γ 120.0
Sr 3b 0.333 0.667 0.167
Hg 3a 0.000 0.000 0.000
O 6c 0.667 0.333 0.230
Sr has 6 O at 2.51 Å; Hg has 2 O at 1.96 Å.

The relaxation of SrHgO2 on the coarser k-mesh, printed by the script:
step  energy/eV  volume/Å³  force/(eV/Å)  pressure/GPa  cycles
   1   -87.2793     81.235        0.0333        -1.054       8
   2  -87.28568      79.62        0.0325         0.077      11
   3  -87.28584     79.508        0.0007         0.048      12

VASP's OSZICAR for SrHgO2, on the final 7×7×4 k-mesh:
       N       E                     dE             d eps       ncg     rms          rms(c)
DAV:   1    -0.873637577978E+02   -0.87364E+02   -0.98271E-01  5352   0.935E+00    0.148E+01
DAV:   2    -0.872952446171E+02    0.68513E-01   -0.21597E-01  6992   0.493E+00    0.800E+00
DAV:   3    -0.872869050813E+02    0.83395E-02   -0.41493E-02  6112   0.220E+00    0.965E-01
DAV:   4    -0.872860974507E+02    0.80763E-03   -0.53608E-03  6512   0.903E-01    0.458E-01
DAV:   5    -0.872860699799E+02    0.27471E-04   -0.48190E-04  5980   0.195E-01    0.351E-01
DAV:   6    -0.872860882087E+02   -0.18229E-04   -0.13100E-04  6140   0.113E-01    0.136E-01
DAV:   7    -0.872860838087E+02    0.44000E-05   -0.45255E-05  6460   0.631E-02    0.209E-02
DAV:   8    -0.872860843680E+02   -0.55935E-06   -0.46691E-06  5328   0.197E-02
   1 F= -.87286084E+02 E0= -.87286084E+02  d E =-.102100-113

BaHgO2, as DFT relaxed it:
R-3m; a 4.090, b 4.090, c 19.395, α 90.0, β 90.0, γ 120.0
Ba 3b 0.333 0.667 0.167
Hg 3a 0.000 0.000 0.000
O 6c 0.000 0.000 0.101
Ba has 6 O at 2.68 Å; Hg has 2 O at 1.96 Å.

The relaxation of BaHgO2 on the coarser k-mesh, printed by the script:
step  energy/eV  volume/Å³  force/(eV/Å)  pressure/GPa  cycles
   1  -94.75241     95.926         0.078        -0.953       9
   2  -94.76002     94.017        0.0775        -0.029      11
   3  -94.76048     93.677        0.0036         0.027      12

VASP's OSZICAR for BaHgO2, on the final 7×7×4 k-mesh:
       N       E                     dE             d eps       ncg     rms          rms(c)
DAV:   1    -0.947834432915E+02   -0.94783E+02   -0.10407E+00  6264   0.103E+01    0.164E+00
DAV:   2    -0.947619413574E+02    0.21502E-01   -0.11890E-01  7472   0.370E+00    0.833E-01
DAV:   3    -0.947608167457E+02    0.11246E-02   -0.89682E-03  6392   0.992E-01    0.514E-01
DAV:   4    -0.947605206023E+02    0.29614E-03   -0.24531E-03  6908   0.472E-01    0.623E-02
DAV:   5    -0.947605211034E+02   -0.50106E-06   -0.27798E-04  7456   0.172E-01    0.544E-02
DAV:   6    -0.947605242983E+02   -0.31949E-05   -0.31409E-05  6840   0.608E-02    0.290E-02
DAV:   7    -0.947605268295E+02   -0.25312E-05   -0.65150E-06  5952   0.213E-02    0.110E-02
DAV:   8    -0.947605276509E+02   -0.82137E-06   -0.76793E-07  4896   0.861E-03
   1 F= -.94760528E+02 E0= -.94760528E+02  d E =-.951148E-87

SrO, as DFT relaxed it:
Fm-3m; a 5.142, b 5.142, c 5.142, α 90.0, β 90.0, γ 90.0
Sr 4b 0.500 0.000 0.000
O 4a 0.000 0.000 0.000
Sr has 6 O at 2.57 Å.

The relaxation of SrO on the coarser k-mesh, printed by the script:
step  energy/eV  volume/Å³  force/(eV/Å)  pressure/GPa  cycles
   1   -31.4027     34.426             0         -1.19       8
   2  -31.40432     33.981             0         0.037      11

VASP's OSZICAR for SrO, on the final 8×8×8 k-mesh:
       N       E                     dE             d eps       ncg     rms          rms(c)
DAV:   1    -0.314971178355E+02   -0.31497E+02   -0.17683E+00  1856   0.416E+00    0.125E+01
DAV:   2    -0.314091922687E+02    0.87926E-01   -0.71732E-01  2880   0.352E+00    0.652E+00
DAV:   3    -0.314056454345E+02    0.35468E-02   -0.54364E-02  2688   0.120E+00    0.273E+00
DAV:   4    -0.314043611491E+02    0.12843E-02   -0.92427E-03  2544   0.352E-01    0.147E-01
DAV:   5    -0.314043638633E+02   -0.27142E-05   -0.33244E-04  2048   0.944E-02    0.320E-01
DAV:   6    -0.314043641973E+02   -0.33393E-06   -0.96079E-06  2560   0.217E-02    0.788E-02
DAV:   7    -0.314043655361E+02   -0.13389E-05   -0.21850E-06  2256   0.706E-03    0.298E-03
DAV:   8    -0.314043655366E+02   -0.47908E-09   -0.13108E-07  1744   0.201E-03
   1 F= -.31404366E+02 E0= -.31404366E+02  d E =-.392627E-41

Hg, as DFT relaxed it:
P-1; a 3.237, b 3.366, c 7.764, α 99.0, β 91.2, γ 115.5
Hg 2i 0.601 0.695 0.334
Hg 1a 0.000 0.000 0.000
Hg has 10 or 11 neighbours at 3.04–3.52 Å.

The relaxation of Hg on the coarser k-mesh, printed by the script:
step   energy/eV  volume/Å³  force/(eV/Å)  pressure/GPa  cycles
   1  -146.02404     81.697        0.0151         -1.28       9
   2  -146.03698     80.073        0.0201         -1.04      10
   3   -146.0619       75.1        0.0212         0.243      12
   4  -146.07159     74.316         0.034          0.43      11
   5   -146.0723     75.167         0.056         0.021      10
   6  -146.07533      75.29        0.0171        -0.011      10
   7   -146.0737     74.761        0.0224         0.307      10
   8  -146.07687      74.76        0.0066         0.248      10
   9  -146.07674     75.288        0.0098         0.001      10
  10  -146.07736      75.03        0.0037          0.13      11

VASP's OSZICAR for Hg, on the final 11×11×5 k-mesh:
       N       E                     dE             d eps       ncg     rms          rms(c)
DAV:   1    -0.146093243800E+03   -0.14609E+03   -0.90973E-01 37707   0.133E+01    0.144E+00
DAV:   2    -0.146056653949E+03    0.36590E-01   -0.11874E-01 43038   0.460E+00    0.455E-01
DAV:   3    -0.146055020065E+03    0.16339E-02   -0.13139E-02 40694   0.104E+00    0.203E-01
DAV:   4    -0.146054871981E+03    0.14808E-03   -0.38257E-04 36647   0.290E-01    0.133E-01
DAV:   5    -0.146054770684E+03    0.10130E-03   -0.23624E-04 33106   0.138E-01    0.361E-02
DAV:   6    -0.146054773601E+03   -0.29166E-05   -0.26475E-05 39434   0.560E-02    0.160E-02
DAV:   7    -0.146054776112E+03   -0.25118E-05   -0.10495E-06 22444   0.882E-03    0.722E-03
DAV:   8    -0.146054778247E+03   -0.21346E-05   -0.57570E-07 17073   0.103E-02    0.183E-03
DAV:   9    -0.146054778467E+03   -0.22032E-06   -0.33208E-07 15956   0.506E-03
   1 F= -.14605478E+03 E0= -.14605342E+03  d E =-.271433E-02

The lowest states of the two searches for BaSrPbO4, in the potential:
group   atoms  Å³/atom  meV/atom
P-421m     28    16.55       0.0
P-421m     28    16.55       0.0
P21/c      28    16.25       1.2
P21/c      28    16.25       1.2
Pca21      28    16.56       2.6
Pca21      28    16.57       2.6
Pba2       56    16.53       3.1
Pbcn       56    16.55       3.3
Pbcn       56    16.55       3.3
P1         56    16.55       3.3
P2/c       28    16.55       3.5
P1         28    16.59       4.7

The lowest of them:
P-421m; a 6.041, b 6.041, c 12.693, α 90.0, β 90.0, γ 90.0
Ba 4e 0.744 0.756 0.608
Sr 4e 0.726 0.226 0.102
Pb 4e 0.752 0.748 0.240
O 4e 0.696 0.804 0.078
O 4e 0.715 0.215 0.593
O 2c 0.500 0.000 0.268
O 4d 0.500 0.500 0.761
O 2c 0.500 0.000 0.793
Ba has 6 O at 2.58–2.89 Å; Sr has 6 O at 2.38–2.76 Å; Pb has 6 O at 2.11–2.18 Å.

The lowest states of the two searches for Sr2HgPbO4, in the potential:
group  atoms  Å³/atom  meV/atom
P-1       16    18.16       0.0
Cm         8    17.89       0.9
Cm         8    17.89       0.9
P1        32    17.65      12.7
Cmc21     16    18.91      12.7
Cmc21     16    18.91      12.7
P1        24    18.10      13.0
P21/m     16    19.83      13.6
P-1       16    19.22      14.6
P-1       16    19.22      14.6
P-1       16    19.38      14.6
P-1       16    19.49      14.6

The lowest of them:
P-1; a 6.929, b 7.251, c 7.263, α 62.3, β 64.3, γ 81.2
Sr 2i 0.241 0.103 0.481
Sr 2i 0.241 0.595 0.979
Hg 2i 0.763 0.405 0.525
Pb 2i 0.768 0.921 0.022
O 2i 0.599 0.529 0.738
O 2i 0.006 0.200 0.807
O 2i 0.939 0.280 0.311
O 2i 0.594 0.052 0.246
Sr has 6 O at 2.40–2.74 Å; Hg has 2 O at 1.99–2.01 Å; Pb has 3 O at 2.10–2.26 Å.

The lowest states of the two searches for Ba2HgPbO4, in the potential:
group  atoms  Å³/atom  meV/atom
P1        24    21.37       0.0
P21       16    19.79       0.4
P21       16    19.79       0.4
Cm         8    20.65       2.8
Cm         8    20.63       2.8
P1        24    20.30       4.3
P1        24    20.30       4.3
P1        24    20.33       4.7
P-1       16    19.52       5.4
P-1       16    20.51       7.2
P-1       16    20.51       7.2
Pccn      32    18.81       9.1

The lowest of them:
P1; a 7.441, b 7.599, c 9.704, α 90.5, β 106.9, γ 101.6
Ba 0.333 0.083 0.492
Ba 0.893 0.265 0.533
Ba 0.995 0.796 0.140
Ba 0.557 0.952 0.182
Ba 0.658 0.453 0.813
Ba 0.218 0.631 0.839
Hg 0.238 0.121 0.857
Hg 0.649 0.949 0.817
Hg 0.895 0.768 0.514
Pb 0.298 0.599 0.450
Pb 0.611 0.446 0.218
Pb 0.978 0.303 0.138
O 0.262 0.309 0.720
O 0.289 0.778 0.616
O 0.865 0.575 0.648
O 0.675 0.147 0.689
O 0.922 0.965 0.381
O 0.950 0.491 0.310
O 0.561 0.229 0.344
O 0.328 0.815 0.318
O 0.625 0.759 0.955
O 0.659 0.266 0.058
O 0.215 0.927 0.986
O 0.002 0.509 0.998
Ba has 6 O at 2.53–3.02 Å; Hg has 2 O at 1.96–2.01 Å; Pb has 3 O at 2.09–2.51 Å.

The lowest states of the two searches for BaSr3Hg2Pb2O8, in the potential:
group  atoms  Å³/atom  meV/atom
P1        16    18.53       0.0
P1        16    18.53       0.0
P1        16    18.55       0.8
P1        16    18.55       0.8
P1        16    18.96       1.9
Pm        16    18.68       2.0
P1        32    18.58       7.0
P1        16    18.07       7.7
P2/m      16    18.61      11.3
Pm        16    18.89      11.8
P1        16    18.24      12.4
P21       32    17.86      12.7

The lowest of them:
P1; a 6.206, b 7.053, c 7.515, α 105.4, β 90.0, γ 110.0
Ba 0.689 0.729 0.182
Sr 0.853 0.256 0.062
Sr 0.852 0.256 0.566
Sr 0.675 0.731 0.684
Hg 0.338 0.258 0.810
Hg 0.342 0.266 0.322
Pb 0.199 0.761 0.446
Pb 0.199 0.764 0.935
O 0.675 0.428 0.848
O 0.560 0.909 0.970
O 0.560 0.906 0.484
O 0.215 0.579 0.144
O 0.232 0.567 0.643
O 0.007 0.109 0.276
O 0.002 0.096 0.775
O 0.680 0.429 0.367
Ba has 6 O at 2.56–2.81 Å; Sr has 6 O at 2.41–2.75 Å; Hg has 2 O at 1.97–2.00 Å; Pb has 3 O at 2.11–2.32 Å.

The lowest states of the two searches for BaSrHgPbO5, in the potential:
group  atoms  Å³/atom  meV/atom
Cmc21     18    16.52       0.0
Pm        36    17.30       7.7
Pc        18    16.61       8.0
Pmn21     18    16.96       9.6
P1        18    17.21      11.3
Pm        54    17.28      14.1
P1        18    16.55      14.5
P21       18    16.52      16.8
P21       18    17.11      18.5
P21       18    17.11      18.5
P1        18    18.40      20.7
Cm        36    17.29      20.9

The lowest of them:
Cmc21; a 3.563, b 12.039, c 13.869, α 90.0, β 90.0, γ 90.0
Ba 4a 0.500 0.457 0.873
Sr 4a 0.500 0.303 0.218
Hg 4a 0.500 0.026 0.118
Pb 4a 0.000 0.233 0.008
O 4a 0.000 0.402 0.482
O 4a 0.000 0.162 0.539
O 4a 0.000 0.448 0.248
O 4a 0.500 0.208 0.370
O 4a 0.500 0.320 0.650
Ba has 7 O at 2.67–2.89 Å; Sr has 6 O at 2.40–2.52 Å; Hg has 2 O at 2.03–2.08 Å; Pb has 6 O at 2.04–2.44 Å.

The lowest states of the two searches for BaSrHg2O4, in the potential:
group  atoms  Å³/atom  meV/atom
P2/c      16    21.58       0.0
P2/c      16    21.57       0.0
P-1       16    21.57       0.2
P-1       16    21.57       0.2
P2/c      32    21.57       0.3
C2/c      16    21.56       0.6
C2/c      16    21.57       0.6
C2/m      32    21.57       0.7
P2        24    21.58       0.7
C2        24    21.57       0.8
P-1       24    21.58       1.0
P21/m     16    21.58       1.9

The lowest of them:
P2/c; a 6.760, b 7.938, c 6.828, α 90.0, β 109.6, γ 90.0
Ba 2f 0.500 0.630 0.750
Sr 2f 0.500 0.879 0.250
Hg 2e 0.000 0.361 0.750
Hg 2e 0.000 0.888 0.750
O 4g 0.306 0.363 0.840
O 4g 0.307 0.888 0.863
Ba has 6 O at 2.67–2.68 Å; Sr has 6 O at 2.51–2.53 Å; Hg has 2 O at 1.95–1.96 Å.

The lowest states of the two searches for BaSrPb2O4, in the potential:
group  atoms  Å³/atom  meV/atom
P-1       32    20.24       0.0
P1        32    20.26       0.4
P1        32    20.28       0.9
P1        32    20.27       1.3
P1        32    20.26       1.7
Pc        16    20.24       1.8
P1        32    20.23       3.0
P-1       16    20.22       3.3
P-1       32    20.21       3.5
P21       16    20.18       3.9
P1        32    20.24       3.9
P21       16    20.26       5.9

The lowest of them:
P1; a 9.422, b 9.465, c 9.478, α 100.6, β 114.0, γ 113.2
Ba 0.384 0.657 0.487
Ba 0.608 0.520 0.854
Ba 0.613 0.089 0.762
Ba 0.388 0.224 0.394
Sr 0.625 0.008 0.332
Sr 0.603 0.593 0.258
Sr 0.373 0.738 0.917
Sr 0.393 0.152 0.990
Pb 0.133 0.368 0.994
Pb 0.869 0.880 0.735
Pb 0.859 0.989 0.120
Pb 0.138 0.756 0.128
Pb 0.127 0.865 0.514
Pb 0.863 0.377 0.255
Pb 0.869 0.499 0.639
Pb 0.127 0.247 0.609
O 0.288 0.439 0.869
O 0.698 0.613 0.555
O 0.708 0.307 0.379
O 0.307 0.638 0.168
O 0.328 0.322 0.153
O 0.330 0.933 0.094
O 0.685 0.928 0.563
O 0.667 0.812 0.155
O 0.300 0.914 0.401
O 0.690 0.107 0.081
O 0.696 0.831 0.848
O 0.297 0.132 0.692
O 0.312 0.819 0.686
O 0.313 0.404 0.558
O 0.668 0.422 0.094
O 0.683 0.341 0.689
Ba has 5 or 7 O at 2.52–3.00 Å; Sr has 4 or 5 O at 2.37–2.80 Å; Pb has 3 O at 2.11–2.25 Å.

The lowest states of the two searches for BaPbO2, in the potential:
group  atoms  Å³/atom  meV/atom
Pbca      32    21.09       0.0
P21/c     16    21.10       0.2
P21/c     16    21.08       0.2
Pc        32    21.05       1.0
Pc        32    21.05       1.0
Pca21     16    21.02       1.7
Pca21     16    21.02       1.7
P21/c     16    19.57      20.4
P21/c     16    19.56      20.4
P21/c     16    19.62      20.6
P21        8    19.65      22.1
P1        16    19.66      23.2

The lowest of them:
Pbca; a 6.057, b 14.911, c 7.472, α 90.0, β 90.0, γ 90.0
Ba 8c 0.250 0.940 0.424
Pb 8c 0.270 0.183 0.382
O 8c 0.499 0.901 0.778
O 8c 0.314 0.090 0.594
Ba has 5 O at 2.53–3.02 Å; Pb has 3 O at 2.12–2.22 Å.
